# A pull to the peak of the stress for S12: Sr4Cu8Si5Se3O24

Its self-consistent runs, the preliminary ones and those for corrections included. Energies and band edges depend on the cutoff and k-points, and different programs and functionals share no zero. A gap that is reported also takes in k-points off these meshes
| Program | Functional | Cutoff (eV) | Cell | Å³/atom | k-points | Energy (eV) | Band edges on its mesh (eV) | Pressure (GPa) | Largest force (eV/Å) |
| --- | --- | --- | --- | --- | --- | --- | --- | --- | --- |
| Our DFT code | r2scan+rvv10 | 500 | Sr4Cu8Si5Se3O24 | 13.536 | 10 | −100541.04686 | 8.4319 10.4134 | −0.001 | 0.0124 |
| Our DFT code | r2scan+rvv10 | 500 | Sr4Cu8Si5Se3O24 | 13.536 | 42 | −100541.04678 | 8.4423 10.3675 | −0.001 | 0.0124 |
| Our DFT code | r2scan+rvv10 | 500 | Sr4Cu8Si5Se3O24 | 13.595 | 14 | −100541.03679 | 8.3834 10.3139 | −0.139 | 0.0014 |
| Our DFT code | r2scan+rvv10 | 500 | Sr4Cu8Si5Se3O24 | 13.731 | 14 | −100541.02304 | 8.2313 10.1845 | −0.724 | 0.0015 |
| Our DFT code | r2scan+rvv10 | 500 | Sr4Cu8Si5Se3O24 | 13.731 | 14 | −100541.01721 | 8.2371 10.1831 | −0.780 | 0.0017 |
| Our DFT code | r2scan+rvv10 | 500 | Sr4Cu8Si5Se3O24 | 13.594 | 14 | −100541.02636 | 8.4228 10.3145 | −0.305 | 0.0016 |
| Our DFT code | r2scan+rvv10 | 500 | Sr4Cu8Si5Se3O24 | 13.594 | 14 | −100541.02867 | 8.3924 10.3260 | −0.116 | 0.0010 |
| Our DFT code | r2scan+rvv10 | 500 | Sr4Cu8Si5Se3O24 | 13.594 | 14 | −100541.03106 | 8.3860 10.3068 | −0.111 | 0.0017 |
| Our DFT code | r2scan+rvv10 | 500 | Sr4Cu8Si5Se3O24 | 13.603 | 14 | −100541.03749 | 8.3750 10.3053 | −0.167 | 0.0016 |
| Our DFT code | r2scan+rvv10 | 500 | Sr4Cu8Si5Se3O24 | 13.796 | 14 | −100540.91497 | 8.2170 10.1354 | −0.518 | 0.0008 |
| Our DFT code | r2scan+rvv10 | 500 | Sr4Cu8Si5Se3O24 | 13.804 | 14 | −100540.91509 | 8.2085 10.1295 | −0.544 | 0.0013 |
| Our DFT code | r2scan+rvv10 | 500 | Sr4Cu8Si5Se3O24 | 14.054 | 14 | −100540.62877 | 8.0251 9.9112 | −0.492 | 0.0015 |
| Our DFT code | r2scan+rvv10 | 500 | Sr4Cu8Si5Se3O24 | 14.110 | 14 | −100540.63366 | 7.9586 9.8660 | −0.639 | 0.0009 |
| Our DFT code | r2scan+rvv10 | 500 | Sr4Cu8Si5Se3O24 | 14.118 | 14 | −100540.63392 | 7.9495 9.8597 | −0.657 | 0.0011 |
| Our DFT code | r2scan+rvv10 | 500 | Sr4Cu8Si5Se3O24 | 14.415 | 14 | −100540.38579 | 7.7080 9.5959 | −0.546 | 0.0017 |
| Our DFT code | r2scan+rvv10 | 500 | Sr4Cu8Si5Se3O24 | 14.455 | 14 | −100540.39555 | 7.6309 9.5675 | −0.534 | 0.0014 |
| Our DFT code | r2scan+rvv10 | 500 | Sr4Cu8Si5Se3O24 | 14.458 | 14 | −100540.39580 | 7.6223 9.5645 | −0.523 | 0.0015 |
| Our DFT code | r2scan+rvv10 | 500 | Sr4Cu8Si5Se3O24 | 13.963 | 14 | −100540.77981 | 8.0783 9.9940 | −0.701 | 0.0011 |
| Our DFT code | r2scan+rvv10 | 500 | Sr4Cu8Si5Se3O24 | 13.954 | 14 | −100540.78001 | 8.0882 10.0013 | −0.677 | 0.0009 |
| Our DFT code | r2scan+rvv10 | 500 | Sr4Cu8Si5Se3O24 | 14.269 | 14 | −100540.50304 | 7.8224 9.7280 | −0.583 | 0.0013 |
| Our DFT code | r2scan+rvv10 | 500 | Sr4Cu8Si5Se3O24 | 14.284 | 14 | −100540.50580 | 7.7952 9.7189 | −0.568 | 0.0014 |
| Our DFT code | r2scan+rvv10 | 500 | Sr4Cu8Si5Se3O24 | 14.281 | 14 | −100540.50596 | 7.7948 9.7212 | −0.548 | 0.0007 |
| Our DFT code | r2scan+rvv10 | 500 | Sr4Cu8Si5Se3O24 | 13.879 | 14 | −100540.85090 | 8.1469 10.0648 | −0.635 | 0.0009 |
| Our DFT code | r2scan+rvv10 | 500 | Sr4Cu8Si5Se3O24 | 14.037 | 14 | −100540.70619 | 8.0194 9.9303 | −0.687 | 0.0010 |
